# A search for the first reaction for F2-1: TiSi3PbSe9

Its self-consistent runs, the preliminary ones and those for corrections included. Energies and band edges depend on the cutoff and k-points, and different programs and functionals share no zero
| Program | Functional | Cutoff (eV) | Cell | Å³/atom | k-points | Energy (eV) | Pressure (GPa) | Largest force (eV/Å) |
| --- | --- | --- | --- | --- | --- | --- | --- | --- |
| VASP | r2scan+rvv10 (spin) | 500 | Si4Se8 | 28.550 | 8 | −154.07810 |  | 0.0555 |
| VASP | r2scan+rvv10 | 600 | Si4Se8 | 26.765 | 6 | −154.13678 | 0.025 | 0.0063 |
| VASP | r2scan+rvv10 | 600 | Si4Se8 | 26.777 | 6 | −154.13682 | −0.002 | 0.0020 |
| VASP | r2scan+rvv10 | 600 | Si4Se8 | 26.777 | 24 | −154.15524 | 0.006 | 0.0140 |
| VASP | r2scan+rvv10 (spin) | 500 | Ti1Se2 | 23.178 | 12 | −47.06213 |  | 0.1038 |
| VASP | r2scan+rvv10 | 600 | Ti1Se2 | 22.081 | 24 | −47.12105 | −0.026 | 0.0028 |
| VASP | r2scan+rvv10 (spin) | 500 | Ti1Se2 | 22.081 | 50 | −47.12817 |  | 0.0395 |
| VASP | r2scan+rvv10 | 500 | Ti1Se2 | 22.081 | 50 | −47.12817 |  | 0.0394 |
| VASP | r2scan+rvv10 | 600 | Ti1Se2 | 22.081 | 202 | −47.13847 | 0.206 | 0.0522 |
| VASP | r2scan+rvv10 (spin) | 500 | Si4Pb8Se16 | 30.425 | 4 | −722.88004 |  | 0.0894 |
| VASP | r2scan+rvv10 | 600 | Si4Pb8Se16 | 28.580 | 4 | −723.08441 | 0.048 | 0.0083 |
| VASP | r2scan+rvv10 | 600 | Si4Pb8Se16 | 28.580 | 14 | −723.19399 | −0.008 | 0.0319 |
| VASP | r2scan+rvv10 (spin) | 500 | Si2Se4 | 31.674 | 8 | −76.92326 |  | 0.0597 |
| VASP | r2scan+rvv10 | 600 | Si2Se4 | 28.003 | 8 | −76.99636 | 0.027 | 0.0018 |
| VASP | r2scan+rvv10 | 600 | Si2Se4 | 28.027 | 8 | −76.99661 | 0.007 | 0.0023 |
| VASP | r2scan+rvv10 | 600 | Si2Se4 | 28.027 | 27 | −76.99295 | 0.039 | 0.0080 |
| VASP | r2scan+rvv10 (spin) | 500 | Ti13Se24 | 22.140 | 6 | −582.37201 |  | 0.1181 |
| VASP | r2scan+rvv10 (spin) | 600 | Ti13Se24 | 21.534 | 7 | −582.72164 | −0.004 | 0.0066 |
| VASP | r2scan+rvv10 | 500 | Ti13Se24 | 21.534 | 19 | −582.56745 |  | 0.0289 |
| VASP | r2scan+rvv10 (spin) | 500 | Ti13Se24 | 21.534 | 19 | −582.56746 |  | 0.0274 |
| VASP | r2scan+rvv10 (spin) | 500 | Ti13Se24 | 21.534 | 19 | −582.56746 |  | 0.0306 |
| VASP | r2scan+rvv10 (spin) | 600 | Ti13Se24 | 21.534 | 42 | −582.73868 | 0.043 | 0.0311 |
| VASP | r2scan+rvv10 (spin) | 600 | Ti13Se24 | 21.534 | 42 | −582.73868 | 0.045 | 0.0302 |
